# The filling of voids for S3: MgTiH2N

Its self-consistent runs, the preliminary ones and those for corrections included. Energies and band edges depend on the cutoff and k-points, and different programs and functionals share no zero
| Program | Functional | Cutoff (eV) | Cell | Å³/atom | k-points | Energy (eV) | Pressure (GPa) | Largest force (eV/Å) |
| --- | --- | --- | --- | --- | --- | --- | --- | --- |
| VASP | r2scan+rvv10 (spin) | 500 | Mg2Ti2N2H4 | 8.994 | 10 | −78.74782 |  | 0.0252 |
| VASP | r2scan+rvv10 | 600 | Mg2Ti2N2H4 | 8.995 | 14 | −78.78755 | 0.002 | 0.0046 |
| VASP | r2scan+rvv10 (spin) | 500 | Li1H1 | 8.104 | 20 | −8.42751 |  | 0.0000 |
| VASP | r2scan+rvv10 | 600 | Li1H1 | 8.014 | 16 | −8.43561 | 0.008 | 0.0000 |
| VASP | r2scan+rvv10 | 600 | Li1H1 | 8.014 | 56 | −8.43626 | −0.307 | 0.0000 |
| VASP | r2scan+rvv10 (spin) | 500 | Mg2H4 | 9.995 | 15 | −23.35599 |  | 0.0082 |
| VASP | r2scan+rvv10 | 600 | Mg2H4 | 9.930 | 12 | −23.37812 | 0.003 | 0.0008 |
| VASP | r2scan+rvv10 | 600 | Mg2H4 | 9.930 | 45 | −23.37317 | −0.098 | 0.0004 |
| VASP | r2scan+rvv10 (spin) | 500 | Ti1N1 | 9.537 | 16 | −27.94868 |  | 0.0000 |
| VASP | r2scan+rvv10 | 600 | Ti1N1 | 9.415 | 47 | −27.94962 | 0.176 | 0.0000 |
| VASP | r2scan+rvv10 (spin) | 500 | Ti1N1 | 9.415 | 84 | −27.94027 |  | 0.0000 |
| VASP | r2scan+rvv10 | 500 | Ti1N1 | 9.415 | 84 | −27.94027 |  | 0.0000 |
| VASP | r2scan+rvv10 | 600 | Ti1N1 | 9.415 | 195 | −27.94823 | 0.200 | 0.0000 |
